# A search for the voltage window for S2: LuTa3SeBr22

Its self-consistent runs, the preliminary ones and those for corrections included. Energies and band edges depend on the cutoff and k-points, and different programs and functionals share no zero
| Program | Functional | Cutoff (eV) | Cell | Å³/atom | k-points | Energy (eV) | Pressure (GPa) | Largest force (eV/Å) |
| --- | --- | --- | --- | --- | --- | --- | --- | --- |
| VASP | r2scan+rvv10 (spin) | 500 | Lu2Br6 | 36.146 | 10 | −169.46352 |  | 0.1085 |
| VASP | r2scan+rvv10 | 600 | Lu2Br6 | 32.996 | 7 | −169.54857 | −0.035 | 0.0069 |
| VASP | r2scan+rvv10 | 600 | Lu2Br6 | 32.996 | 33 | −169.54949 | −0.031 | 0.0065 |
| VASP | r2scan+rvv10 (spin) | 500 | Ta8Br40 | 34.390 | 3 | −978.43692 |  | 0.1419 |
| VASP | r2scan+rvv10 | 600 | Ta8Br40 | 30.998 | 3 | −979.00164 | 0.004 | 0.0245 |
| VASP | r2scan+rvv10 | 600 | Ta8Br40 | 30.998 | 8 | −979.00686 | 0.014 | 0.0259 |
| VASP | r2scan+rvv10 (spin) | 500 | Ta2Se2Br18 | 34.907 | 4 | −378.96340 |  | 0.1740 |
| VASP | r2scan+rvv10 | 600 | Ta2Se2Br18 | 31.368 | 4 | −379.28175 | 0.017 | 0.0151 |
| VASP | r2scan+rvv10 | 600 | Ta2Se2Br18 | 31.368 | 15 | −379.28895 | 0.024 | 0.0167 |
| VASP | r2scan+rvv10 (spin) | 500 | Li1Br1 | 20.878 | 10 | −20.60768 |  | 0.0000 |
| VASP | r2scan+rvv10 | 600 | Li1Br1 | 20.242 | 8 | −20.60864 | 0.021 | 0.0000 |
| VASP | r2scan+rvv10 | 600 | Li1Br1 | 20.242 | 29 | −20.61835 | −0.082 | 0.0000 |
| VASP | r2scan+rvv10 (spin) | 500 | Li2Se1Br6 | 25.723 | 5 | −108.51482 |  | 0.0116 |
| VASP | r2scan+rvv10 | 600 | Li2Se1Br6 | 25.827 | 4 | −108.52282 | −0.005 | 0.0026 |
| VASP | r2scan+rvv10 | 600 | Li2Se1Br6 | 25.827 | 18 | −108.52613 | 0.016 | 0.0037 |
| VASP | r2scan+rvv10 (spin) | 500 | Li3Lu1Br6 | 25.821 | 10 | −146.58186 |  | 0.1050 |
| VASP | r2scan+rvv10 | 600 | Li3Lu1Br6 | 25.138 | 7 | −146.61381 | 0.000 | 0.0126 |
| VASP | r2scan+rvv10 | 600 | Li3Lu1Br6 | 25.138 | 33 | −146.61524 | 0.016 | 0.0125 |
| VASP | r2scan+rvv10 (spin) | 500 | Br12Se4Ta2 | 34.085 | 7 | −327.71289 |  | 0.2175 |
| VASP | r2scan+rvv10 | 600 | Br12Se4Ta2 | 30.841 | 5 | −327.91617 | −0.001 | 0.0223 |
| VASP | r2scan+rvv10 | 600 | Br12Se4Ta2 | 30.758 | 5 | −327.91574 | 0.018 | 0.0100 |
| VASP | r2scan+rvv10 | 600 | Br12Se4Ta2 | 30.758 | 21 | −327.92240 | 0.028 | 0.0155 |
